# Optical properties: Fr3Pd5, polymorph S33

Fr3Pd5 is treated as an alloy, with no charges.

Optical properties of Fr3Pd5 in polymorph S33
Structure: S33 (P1), 16 atoms
Method: independent electrons in r²SCAN+rVV10, with an assumed damping of 0.1 eV
Left out: excitons, local fields (not in the ±; a field response has them), transitions that need a phonon, spin–orbit coupling in the spectrum, bands over 20 eV up, off-diagonal parts between bands

Corrected below: the missing higher bands also put the plasma edges too high

VASP, squared plasma energy along x, y, z (eV²; no gap; filling smeared by 0.2 eV; no spin)
6×3×3: 27.891, 15.309, 2.059
6×3×4: 27.138, 14.815, 2.432
7×3×4: 13.237, 15.296, 2.786
mean: 22.755, 15.140, 2.426
used in its place: principal plasma energies from a separate interpolation of the bands in BoltzTraP2 (their errors aren't in the ± below), along their own axes: 1.232 eV along (-0.07, 0.02, 1.00), 3.339 eV along (-0.37, 0.93, -0.05) and 3.550 eV along (0.93, 0.37, 0.05)

Highest prominent peak of the loss function below 20 eV
6.5 eV: 0.65
at the end of that range it is higher, 1.13, so that peak isn't the main loss
the last 2 eV aren't reliable (no local fields, and the bands are running out)

Colour of reflected daylight (CIELAB)
L* 69, a* 0, b* 4

Values (of the mean spectrum of three close k-meshes; ± is their scatter, and at least the last digit; the count along a₂ wasn't varied)
Plasma energy of the free electrons, as a root mean square (eV): 2.90
Least principal plasma energy (eV): 1.23
Greatest principal plasma energy (eV): 3.55
Plasma edge along x, where ε₁ first rises through zero (eV): 5.19 ± 0.03
Plasma edge along y, where ε₁ first rises through zero (eV): 5.29 ± 0.05
Plasma edge along z, where ε₁ first rises through zero (eV): 0.50 ± 0.03
Reflectance at 193 nm (%): 13.2 ± 0.2
Reflectance at 450 nm (%): 35.5 ± 1.1
Reflectance at 589 nm (%): 40.1 ± 0.4
Reflectance at 1550 nm (%): 66.4 ± 1.1



Wall time and hardware
Rough PBE steps, only to start the orbitals (for the spectrum), in VASP at 600 eV, 16 atoms of S33 (P1), 43 k-points, 132 bands: 500 s on 16 CPU cores (AMD EPYC)
r²SCAN+rVV10, self-consistent (for the spectrum), in VASP at 600 eV, 16 atoms of S33 (P1), 43 k-points, 132 bands: 1105 s on 16 CPU cores (AMD EPYC)
r²SCAN+rVV10, dielectric function at the held density (for the spectrum), in VASP at 600 eV, 16 atoms of S33 (P1), 28 k-points, 288 bands: 1225 s on 16 CPU cores (AMD EPYC)
r²SCAN+rVV10, dielectric function at the held density (for the spectrum), in VASP at 600 eV, 16 atoms of S33 (P1), 38 k-points, 288 bands: 1673 s on 16 CPU cores (AMD EPYC)
r²SCAN+rVV10, dielectric function at the held density (for the spectrum), in VASP at 600 eV, 16 atoms of S33 (P1), 43 k-points, 288 bands: 1910 s on 16 CPU cores (AMD EPYC)

Further known sources of error: the limited number of empty bands.
